# Excerpts of the magnetic runs: Np5Ge4F28 (part 1 of 2)

The nominal charges in Np5Ge4F28 are Np +4, Ge +2 and F -1.

Starting structure, polymorph F1 (state F1-1), from a relaxation in r²SCAN+rVV10 that didn't meet its tolerances
atoms  volume (Å³ an atom)
37     16.275

Our DFT code, linear response in r²SCAN+U, polymorph F1, in a first state, with U in = Np 4.0 eV, cell repeated 1×1×1
Crystal: 37 atoms, lattice volume = 602.187 Å³
Np (atom 32 and its equivalents): n₀ = 3.4563, χ₀ = -0.1175 eV⁻¹, χ = -0.0864 eV⁻¹, U = 3.065 eV
Np (atom 33 and its equivalents): n₀ = 3.4551, χ₀ = -0.1175 eV⁻¹, χ = -0.0864 eV⁻¹, U = 3.060 eV
Np (atom 34 and its equivalents): n₀ = 3.4568, χ₀ = -0.1153 eV⁻¹, χ = -0.0855 eV⁻¹, U = 3.026 eV
Np (atom 35 and its equivalents): n₀ = 3.5548, χ₀ = -0.1347 eV⁻¹, χ = -0.0940 eV⁻¹, U = 3.218 eV
Np (atom 36 and its equivalents): n₀ = 3.5162, χ₀ = -0.1281 eV⁻¹, χ = -0.0904 eV⁻¹, U = 3.252 eV

Our DFT code, linear response in r²SCAN+U, polymorph F1, in the lowest state of the search below, with U in = Np 3.12 eV, cell repeated 1×1×1
Crystal: 37 atoms, lattice volume = 602.187 Å³
Np (atom 32 and its equivalents): n₀ = 3.4908, χ₀ = -0.1308 eV⁻¹, χ = -0.0924 eV⁻¹, U = 3.179 eV
Np (atom 33 and its equivalents): n₀ = 3.4898, χ₀ = -0.1311 eV⁻¹, χ = -0.0925 eV⁻¹, U = 3.178 eV
Np (atom 34 and its equivalents): n₀ = 3.4911, χ₀ = -0.1282 eV⁻¹, χ = -0.0914 eV⁻¹, U = 3.137 eV
Np (atom 35 and its equivalents): n₀ = 3.5900, χ₀ = -0.1468 eV⁻¹, χ = -0.0989 eV⁻¹, U = 3.297 eV
Np (atom 36 and its equivalents): n₀ = 3.5502, χ₀ = -0.1402 eV⁻¹, χ = -0.0956 eV⁻¹, U = 3.332 eV

U by element, polymorph F1. The U used comes from the state before the last search, as the mean over that element's sites, and the last column is how far it moves when recalculated in that search's lowest state
element  U used (eV)  from             change (eV)
Np       3.12         linear response  0.1

Occupation-matrix control in r²SCAN+U, polymorph F1, Np with 3 electrons: 63 of 63 starts converged, and the lowest 63 end within 1 meV an ion of each other
above lowest (eV an ion)  gap (eV)  moments (μB)
0.0000                    2.21      Np |m| 2.46 to 2.61

The routes to the ground state at that U, polymorph F1. Each is named for its start, which the run is free to leave. The fillings tried have the nominal charge's count of electrons, or one within an electron of it. Where none of them beat the state that the search began with, an element's lowest filling is that state's
route                          E (eV)         gap (eV)  moments (μB)
lowest of all                  -112783.54186  2.214     Np +2.58,+2.59,+2.61,+2.50,+2.46
each element's lowest filling  -112783.54186  2.215     Np +2.58,+2.59,+2.61,+2.50,+2.46
Our code's search              -112783.54179  2.214     Np +2.58,+2.59,+2.61,+2.50,+2.46
U-ramping                      not converged            none

The state that goes on, after relaxation of the cell and atoms in r²SCAN+U+D4, polymorph F1
state      atoms  volume (Å³ an atom)  space group  E (eV)        gap (eV)  moments (μB)
filling 1  37     16.606               P1           -112785.9112  2.261     Np +2.61,+2.55,+2.63,+2.51,+2.48

The primitive cell to which the supercells and wavevectors below refer, and its spins, polymorph F1
a =   8.3517  -0.0288   0.0641  (Å; length 8.352)
b =   0.2110   8.4243  -0.1155  (Å; length 8.428)
c =   4.0946   3.5760   8.7137  (Å; length 10.270)
element  fractional position   moment (μB)
Np       0.5724 0.4497 0.0675  +2.61
Np       0.4715 0.9855 0.9711  +2.55
Np       0.1321 0.6379 0.9354  +2.63
Np       0.2503 0.7936 0.4813  +2.51
Np       0.9801 0.1177 0.9597  +2.48









The lowest order after its own relaxation in r²SCAN+U+D4, polymorph F1
state         atoms  volume (Å³ an atom)  space group  E (eV)         gap (eV)  moments (μB)
lowest order  37     16.608               P1           -112785.91144  2.263     Np +2.61,+2.55,+2.63,+2.51,+2.48



Our DFT code, the run with spin–orbit coupling, polymorph F1. Fully relativistic potentials give this energy a zero of its own.
  R²SCAN+U gives a shell that isn't half full too little orbital moment, in an f shell by several times, so its orbital and total
  moments here are unreliable
Magnetization: |M| = 14.3371 μB,  M = (+14.3371, +0.0074, +0.0159) μB
E sigma→0 (E₀):  -112628.990745 eV
--- Hubbard shell moments (per corrected site; Tr N in electrons; μ in μ_B) ---
  shell 0 (Np): Tr N=3.4619  μ_S=(+2.8133, -0.0007, +0.0006)  μ_L=(-1.5648, +0.0098, -0.0023)  μ=(+1.2484, +0.0091, -0.0017)
  shell 1 (Np): Tr N=3.4720  μ_S=(+2.8069, +0.0076, +0.0099)  μ_L=(-1.3692, -0.0896, -0.1212)  μ=(+1.4377, -0.0820, -0.1114)
  shell 2 (Np): Tr N=3.4673  μ_S=(+2.8192, +0.0081, +0.0066)  μ_L=(-1.5129, -0.0933, -0.0962)  μ=(+1.3063, -0.0852, -0.0896)
  shell 3 (Np): Tr N=3.5553  μ_S=(+2.8351, -0.0032, -0.0062)  μ_L=(-1.3999, +0.0281, +0.0753)  μ=(+1.4351, +0.0249, +0.0691)
  shell 4 (Np): Tr N=3.5176  μ_S=(+2.8162, -0.0043, +0.0053)  μ_L=(-1.4371, +0.0552, -0.0582)  μ=(+1.3791, +0.0510, -0.0529)

Our DFT code, high-frequency dielectric tensor by linear response in HSE06, polymorph F1, and the hybrid's share of exact exchange
  2.571   -0.004    0.036
 -0.004    2.581    0.005
  0.035    0.005    2.524
3 / trace = 3 / 7.677 = 0.391

On the structure relaxed in r2SCAN+EpsX+D4, polymorph F1 (37 atoms, P1, 16.242 Å³ an atom). The gaps are between the points of a coarse k-mesh, and so are upper limits
method and order              E (eV)         gap (eV)  net moment (μB)  moments (μB)
r2SCAN+EpsX+D4, lowest order  -112725.95567  5.723     15.0             Np +2.60,+2.54,+2.63,+2.50,+2.47
HSE06+D4, lowest order        -112673.55048  2.989     15.0             Np +2.58,+2.51,+2.61,+2.47,+2.45


Starting structure, polymorph S11, from a relaxation in r²SCAN+rVV10 that didn't meet its tolerances
atoms  volume (Å³ an atom)
37     15.648

Our DFT code, linear response in r²SCAN+U, polymorph S11, in a first state, with U in = Np 4.0 eV, cell repeated 1×1×1
Crystal: 37 atoms, lattice volume = 578.987 Å³
Np (atom 32 and its equivalents): n₀ = 3.4726, χ₀ = -0.1267 eV⁻¹, χ = -0.0902 eV⁻¹, U = 3.197 eV
Np (atom 33 and its equivalents): n₀ = 3.4627, χ₀ = -0.1189 eV⁻¹, χ = -0.0870 eV⁻¹, U = 3.090 eV
Np (atom 34 and its equivalents): n₀ = 3.4614, χ₀ = -0.1198 eV⁻¹, χ = -0.0873 eV⁻¹, U = 3.102 eV
Np (atom 35 and its equivalents): n₀ = 3.4715, χ₀ = -0.1212 eV⁻¹, χ = -0.0879 eV⁻¹, U = 3.123 eV
Np (atom 36 and its equivalents): n₀ = 3.5118, χ₀ = -0.1283 eV⁻¹, χ = -0.0909 eV⁻¹, U = 3.201 eV

Our DFT code, linear response in r²SCAN+U, polymorph S11, in the lowest state of the search below, with U in = Np 3.14 eV, cell repeated 1×1×1
Crystal: 37 atoms, lattice volume = 578.987 Å³
Np (atom 32 and its equivalents): n₀ = 3.5072, χ₀ = -0.1402 eV⁻¹, χ = -0.0959 eV⁻¹, U = 3.299 eV
Np (atom 33 and its equivalents): n₀ = 3.4965, χ₀ = -0.1320 eV⁻¹, χ = -0.0928 eV⁻¹, U = 3.200 eV
Np (atom 34 and its equivalents): n₀ = 3.4953, χ₀ = -0.1330 eV⁻¹, χ = -0.0932 eV⁻¹, U = 3.211 eV
Np (atom 35 and its equivalents): n₀ = 3.5055, χ₀ = -0.1341 eV⁻¹, χ = -0.0936 eV⁻¹, U = 3.227 eV
Np (atom 36 and its equivalents): n₀ = 3.5459, χ₀ = -0.1406 eV⁻¹, χ = -0.0961 eV⁻¹, U = 3.289 eV

U by element, polymorph S11. The U used comes from the state before the last search, as the mean over that element's sites, and the last column is how far it moves when recalculated in that search's lowest state
element  U used (eV)  from             change (eV)
Np       3.14         linear response  0.11

Occupation-matrix control in r²SCAN+U, polymorph S11, Np with 3 electrons: 63 of 63 starts converged, and the lowest 63 end within 1 meV an ion of each other
above lowest (eV an ion)  gap (eV)  moments (μB)
0.0000                    2.53      Np |m| 2.48 to 2.61

The routes to the ground state at that U, polymorph S11. Each is named for its start, which the run is free to leave. The fillings tried have the nominal charge's count of electrons, or one within an electron of it. Where none of them beat the state that the search began with, an element's lowest filling is that state's
route                          E (eV)         gap (eV)  moments (μB)
lowest of all                  -112783.91643  2.529     Np +2.48,+2.61,+2.57,+2.56,+2.51
each element's lowest filling  -112783.91643  2.529     Np +2.48,+2.61,+2.57,+2.56,+2.51
Our code's search              -112783.91639  2.53      Np +2.48,+2.61,+2.57,+2.56,+2.51
U-ramping                      not converged            none

The state that goes on, after relaxation of the cell and atoms in r²SCAN+U+D4, polymorph S11
state      atoms  volume (Å³ an atom)  space group  E (eV)      gap (eV)  moments (μB)
filling 1  37     16.057               P1           -112786.31  2.365     Np +2.49,+2.63,+2.58,+2.55,+2.51

The primitive cell to which the supercells and wavevectors below refer, and its spins, polymorph S11
a =   8.2094  -0.1353   0.2229  (Å; length 8.214)
b =  -0.0019   8.5252   0.2310  (Å; length 8.528)
c =   1.0284   0.2520   8.5241  (Å; length 8.590)
element  fractional position   moment (μB)
Np       0.8466 0.6402 0.3863  +2.49
Np       0.2495 0.9825 0.1221  +2.62
Np       0.9162 0.9747 0.7552  +2.58
Np       0.8290 0.4654 0.9096  +2.55
Np       0.3585 0.4932 0.9812  +2.51




Our DFT code, HSE06, polymorph S11, the lowest order, run in supercell 100/011/002
Crystal: 74 atoms, lattice volume = 1188.214 Å³
Magnetization: 0.0000 μB (327.0000 up, 327.0000 down)
Absolute magnetization: 30.9160 μB (∫|ρ↑−ρ↓|, with the PAW one-centre terms)
E sigma→0 (E₀):  -225336.931786 eV

Our DFT code, HSE06, polymorph S11, a rival (ududd in 100/010/001), run in supercell 100/011/002
Crystal: 74 atoms, lattice volume = 1188.214 Å³
Magnetization: -6.0000 μB (324.0000 up, 330.0000 down)
Absolute magnetization: 30.8935 μB (∫|ρ↑−ρ↓|, with the PAW one-centre terms)
E sigma→0 (E₀):  -225336.931846 eV


No Monte Carlo for polymorph S11, as the fit doesn't determine the couplings: it misses an order that is left out by over two fifths of the rms energy
range of the orders' energies, a spin, over k_B (K): 5.17

The lowest order after its own relaxation in r²SCAN+U+D4, polymorph S11. A supercell has its own k-mesh, so this energy doesn't compare with the primitive cell's
state         atoms  volume (Å³ an atom)  space group  E (eV)         gap (eV)  moments (μB)
lowest order  74     16.057               P1           -225572.62212  2.387     Np |m| 2.49 to 2.63



Our DFT code, the run with spin–orbit coupling, polymorph S11. Fully relativistic potentials give this energy a zero of its own.
  R²SCAN+U gives a shell that isn't half full too little orbital moment, in an f shell by several times, so its orbital and total
  moments here are unreliable
Magnetization: |M| = 0.0000 μB,  M = (-0.0000, +0.0000, +0.0000) μB
E sigma→0 (E₀):  -225258.638815 eV
--- Hubbard shell moments (per corrected site; Tr N in electrons; μ in μ_B) ---
  shell 0 (Np): Tr N=3.4840  μ_S=(+2.8210, +0.0027, +0.0060)  μ_L=(-1.5272, -0.0371, -0.0821)  μ=(+1.2938, -0.0345, -0.0761)
  shell 1 (Np): Tr N=3.4719  μ_S=(-2.8158, -0.0069, -0.0003)  μ_L=(+1.3566, +0.1037, -0.0011)  μ=(-1.4592, +0.0968, -0.0015)
  shell 2 (Np): Tr N=3.4721  μ_S=(+2.8106, -0.0020, +0.0009)  μ_L=(-1.3430, +0.0339, -0.0193)  μ=(+1.4676, +0.0319, -0.0184)
  shell 3 (Np): Tr N=3.4792  μ_S=(-2.8168, -0.0030, +0.0032)  μ_L=(+1.3853, +0.0484, -0.0487)  μ=(-1.4315, +0.0454, -0.0455)
  shell 4 (Np): Tr N=3.5192  μ_S=(-2.8211, -0.0032, +0.0004)  μ_L=(+1.4051, +0.0430, -0.0212)  μ=(-1.4159, +0.0398, -0.0208)
  (the other shells' lines are left out)

Our DFT code, high-frequency dielectric tensor by linear response in HSE06, polymorph S11, and the hybrid's share of exact exchange
  2.580    0.028   -0.002
  0.028    2.653   -0.068
 -0.002   -0.068    2.679
3 / trace = 3 / 7.912 = 0.379

On the structure relaxed in r2SCAN+EpsX+D4, polymorph S11 (74 atoms, P1, 15.728 Å³ an atom). The gaps are between the points of a coarse k-mesh, and so are upper limits
method and order                E (eV)         gap (eV)  net moment (μB)  moments (μB)
r2SCAN+EpsX+D4, lowest order    -225456.77135  5.672     0.0              Np |m| 2.48 to 2.63
r2SCAN+EpsX+D4, parallel spins  -225456.76797  5.636     30.0             Np |m| 2.48 to 2.63
HSE06+D4, lowest order          -225347.75303  3.155     0.0              Np |m| 2.46 to 2.61


Starting structure, polymorph S59, as r²SCAN+rVV10 relaxed it
atoms  volume (Å³ an atom)
37     15.060

Our DFT code, linear response in r²SCAN+U, polymorph S59, in a first state, with U in = Np 4.0 eV, cell repeated 2×1×1
Crystal: 74 atoms, lattice volume = 1114.446 Å³
Np (atom 32 and its equivalents): n₀ = 3.5173, χ₀ = -0.1310 eV⁻¹, χ = -0.0915 eV⁻¹, U = 3.294 eV
Np (atom 33 and its equivalents): n₀ = 3.5176, χ₀ = -0.1311 eV⁻¹, χ = -0.0915 eV⁻¹, U = 3.301 eV
Np (atom 34 and its equivalents): n₀ = 3.5167, χ₀ = -0.1309 eV⁻¹, χ = -0.0915 eV⁻¹, U = 3.294 eV
Np (atom 35 and its equivalents): n₀ = 3.5177, χ₀ = -0.1311 eV⁻¹, χ = -0.0915 eV⁻¹, U = 3.301 eV
Np (atom 36 and its equivalents): n₀ = 3.4434, χ₀ = -0.1118 eV⁻¹, χ = -0.0836 eV⁻¹, U = 3.017 eV

Our DFT code, linear response in r²SCAN+U, polymorph S59, in the lowest state of the search below, with U in = Np 3.24 eV, cell repeated 2×1×1
Crystal: 74 atoms, lattice volume = 1114.446 Å³
Np (atom 32 and its equivalents): n₀ = 3.5472, χ₀ = -0.1420 eV⁻¹, χ = -0.0960 eV⁻¹, U = 3.369 eV
Np (atom 33 and its equivalents): n₀ = 3.5476, χ₀ = -0.1421 eV⁻¹, χ = -0.0961 eV⁻¹, U = 3.373 eV
Np (atom 34 and its equivalents): n₀ = 3.5467, χ₀ = -0.1419 eV⁻¹, χ = -0.0960 eV⁻¹, U = 3.368 eV
Np (atom 35 and its equivalents): n₀ = 3.5477, χ₀ = -0.1421 eV⁻¹, χ = -0.0961 eV⁻¹, U = 3.373 eV
Np (atom 36 and its equivalents): n₀ = 3.4786, χ₀ = -0.1214 eV⁻¹, χ = -0.0883 eV⁻¹, U = 3.093 eV

U by element, polymorph S59. The U used comes from the state before the last search, as the mean over that element's sites, and the last column is how far it moves when recalculated in that search's lowest state
element  U used (eV)  from             change (eV)
Np       3.24         linear response  0.08

Occupation-matrix control in r²SCAN+U, polymorph S59, Np with 3 electrons: 63 of 63 starts converged, and the lowest 48 end within 1 meV an ion of each other
above lowest (eV an ion)  gap (eV)  moments (μB)
0.0000                    2.03      Np |m| 2.48 to 2.64

Our DFT code, U-ramping in r²SCAN+U, polymorph S59 (some columns)
ramp step   1: up U = 0.0000 eV  F+E_penalty+E_count = -112788.31366122 eV  (n_scf = 72, accepted)
ramp step   2: up U = 0.2500 eV  F+E_penalty+E_count = -112787.90553969 eV  (n_scf = 23, accepted)
ramp step   3: up U = 0.5000 eV  F+E_penalty+E_count = -112787.50507260 eV  (n_scf = 24, accepted)
ramp step   4: up U = 1.0000 eV  F+E_penalty+E_count = -112786.72529111 eV  (n_scf = 31, accepted)
ramp step   5: up U = 1.5000 eV  F+E_penalty+E_count = -112785.97185696 eV  (n_scf = 32, accepted)
ramp step   6: up U = 2.2500 eV  F+E_penalty+E_count = -112784.88816368 eV  (n_scf = 37, accepted)
ramp step   7: up U = 3.0000 eV  F+E_penalty+E_count = -112783.85763472 eV  (n_scf = 38, accepted)
ramp step   8: up U = 3.2400 eV  F+E_penalty+E_count = -112783.53872617 eV  (n_scf = 29, accepted)

The routes to the ground state at that U, polymorph S59. Each is named for its start, which the run is free to leave. The fillings tried have the nominal charge's count of electrons, or one within an electron of it. Where none of them beat the state that the search began with, an element's lowest filling is that state's
route                          E (eV)         gap (eV)  moments (μB)
lowest of all                  -112783.57763  2.033     Np +2.48,+2.48,+2.48,+2.49,+2.64
each element's lowest filling  -112783.57763  2.034     Np +2.48,+2.48,+2.48,+2.49,+2.64
Our code's search              -112783.53872  2.124     Np +2.49,+2.49,+2.48,+2.49,+2.63
U-ramping                      -112783.53873  2.123     Np +2.49,+2.49,+2.48,+2.49,+2.63

Unlike fillings after relaxation of the cell and atoms in r²SCAN+U+D4, polymorph S59. The spin orders are calculated on filling 1
state      atoms  volume (Å³ an atom)  space group  E (eV)         gap (eV)  moments (μB)
filling 1  37     15.299               C2           -112786.12359  1.948     Np +2.50,+2.50,+2.50,+2.50,+2.65
filling 2  37     15.308               C2           -112786.12328  1.945     Np +2.50,+2.50,+2.50,+2.50,+2.65

The primitive cell to which the supercells and wavevectors below refer, and its spins, polymorph S59
a =  -5.1841  -0.0126  -0.0133  (Å; length 5.184)
b =   2.6178  -0.0097 -10.4166  (Å; length 10.740)
c =  -2.5620 -10.4823  -0.0212  (Å; length 10.791)
element  fractional position   moment (μB)
Np       0.8072 0.9581 0.3437  +2.50
Np       0.1412 0.3472 0.0507  +2.50
Np       0.8472 0.6628 0.9546  +2.50
Np       0.1948 0.0526 0.6619  +2.50
Np       0.4978 0.0050 0.0027  +2.65


The order that is called the lowest from here on, polymorph S59
uuuud in 100/010/001





Classical Monte Carlo on the fitted couplings, without anisotropy, polymorph S59. Those that aren't determined keep the damped fit's own values. The order parameter m is the root of the spins' share in their strongest wavevector, and the other columns are the largest cell's. χ is from the net moment's mean square with nothing subtracted, so in a cell with a net moment it grows with the cell
T (K)  m, 640 spins  m, 800 spins  m, 5120 spins  C (k_B a spin)  χ (μB/T a spin)  net moment / saturation  wavevector
0.597  0.883         0.885         0.875          1.09            3.12e+03         0.504                    0 0 0
0.793  0.843         0.842         0.830          1.43            2.1e+03          0.477                    0 0 0
1.05   0.780         0.783         0.766          1.07            1.34e+03         0.439                    0 0 0
1.4    0.685         0.685         0.667          1.08            763              0.382                    0 0 0
1.85   0.473         0.468         0.393          2.33            198              0.223                    0 0 0
2.29   0.254         0.234         0.115          1.02            4.36             0.035                    0 0 0.125
3.04   0.204         0.188         0.085          0.66            1.39             0.022                    0 0.125 0
4.04   0.188         0.168         0.074          0.42            0.667            0.018                    0.062 0 0

Peaks in that Monte Carlo, polymorph S59
spins  peak of m's variance (K)  maximum of smoothed C (K)  its height (k_B a spin)
640    1.94                      2                          1.62
800    1.96                      1.85                       1.75
5120   1.95                      1.85                       1.92
peak of m's variance for 8 sets of couplings drawn from the fit's errors, each cooled through half as many temperatures, 640 spins (K): 2.09, 1.68, 1.79, 1.83, 1.2, 1.81, 1.87, 0.96
their standard deviation (K): 0.38
m at the lowest temperature (0.0949 K), from the smallest cell to the largest: 0.983, 0.983, 0.982
the largest cell's strongest wavevector at the 43 temperatures below the peak: 0 0 0 at 43
its highest m there: 0.982

The lowest order after its own relaxation in r²SCAN+U+D4, polymorph S59
state         atoms  volume (Å³ an atom)  space group  E (eV)         gap (eV)  moments (μB)
lowest order  37     15.299               C2           -112786.12511  1.967     Np +2.50,+2.50,+2.50,+2.50,-2.65



Our DFT code, the run with spin–orbit coupling, polymorph S59. Fully relativistic potentials give this energy a zero of its own.
  R²SCAN+U gives a shell that isn't half full too little orbital moment, in an f shell by several times, so its orbital and total
  moments here are unreliable
Magnetization: |M| = 8.6105 μB,  M = (+8.6105, +0.0003, +0.0001) μB
E sigma→0 (E₀):  -112628.962820 eV
--- Hubbard shell moments (per corrected site; Tr N in electrons; μ in μ_B) ---
  shell 0 (Np): Tr N=3.5204  μ_S=(+2.8254, +0.0011, -0.0093)  μ_L=(-1.4489, -0.0088, +0.1061)  μ=(+1.3766, -0.0077, +0.0969)
  shell 1 (Np): Tr N=3.5196  μ_S=(+2.8262, +0.0095, +0.0012)  μ_L=(-1.4404, -0.1101, -0.0095)  μ=(+1.3858, -0.1007, -0.0083)
  shell 2 (Np): Tr N=3.5193  μ_S=(+2.8263, -0.0092, -0.0009)  μ_L=(-1.4421, +0.1076, +0.0090)  μ=(+1.3842, +0.0984, +0.0081)
  shell 3 (Np): Tr N=3.5206  μ_S=(+2.8256, -0.0012, +0.0093)  μ_L=(-1.4457, +0.0081, -0.1067)  μ=(+1.3799, +0.0069, -0.0975)
  shell 4 (Np): Tr N=3.4569  μ_S=(-2.8026, +0.0000, +0.0000)  μ_L=(+1.2363, -0.0023, +0.0002)  μ=(-1.5664, -0.0023, +0.0002)

Our DFT code, high-frequency dielectric tensor by linear response in HSE06, polymorph S59, and the hybrid's share of exact exchange
  2.713   -0.001    0.000
 -0.001    2.716    0.013
  0.000    0.013    2.709
3 / trace = 3 / 8.139 = 0.369

On the structure relaxed in r2SCAN+EpsX+D4, polymorph S59 (37 atoms, C2, 14.869 Å³ an atom). The gaps are between the points of a coarse k-mesh, and so are upper limits
method and order                E (eV)         gap (eV)  net moment (μB)  moments (μB)
r2SCAN+EpsX+D4, lowest order    -112730.07131  5.358     9.0              Np +2.56,+2.49,+2.49,+2.56,-2.64
r2SCAN+EpsX+D4, parallel spins  -112730.06936  5.292     15.0             Np +2.56,+2.49,+2.49,+2.56,+2.64
HSE06+D4, lowest order          -112673.99676  2.905     9.0              Np +2.53,+2.47,+2.47,+2.53,-2.61

The lowest order's own cell after that relaxation, and its moments over 0.3 μB, polymorph S59
a =  -5.3608  -0.0147  -0.0134  (Å; length 5.361)
b =   2.7065  -0.3946  -9.9855  (Å; length 10.353)
c =  -2.6531 -10.2944  -0.4089  (Å; length 10.639)
element  fractional position   moment (μB)
Np       0.8140 0.9580 0.3357  +2.56
Np       0.1168 0.3421 0.0648  +2.49
Np       0.8422 0.6684 0.9405  +2.49
Np       0.1940 0.0523 0.6700  +2.56
Np       0.4995 0.0052 0.0028  -2.64

Starting structure, polymorph F2 (state F2-1), from a relaxation in r²SCAN+rVV10 that didn't meet its tolerances
atoms  volume (Å³ an atom)
37     15.491

Our DFT code, linear response in r²SCAN+U, polymorph F2, in a first state, with U in = Np 4.0 eV, cell repeated 1×1×1
Crystal: 37 atoms, lattice volume = 573.166 Å³
Np (atom 32 and its equivalents): n₀ = 3.4634, χ₀ = -0.1190 eV⁻¹, χ = -0.0869 eV⁻¹, U = 3.096 eV
Np (atom 33 and its equivalents): n₀ = 3.4518, χ₀ = -0.1172 eV⁻¹, χ = -0.0861 eV⁻¹, U = 3.079 eV
Np (atom 34 and its equivalents): n₀ = 3.4613, χ₀ = -0.1175 eV⁻¹, χ = -0.0864 eV⁻¹, U = 3.058 eV
Np (atom 35 and its equivalents): n₀ = 3.5144, χ₀ = -0.1272 eV⁻¹, χ = -0.0905 eV⁻¹, U = 3.193 eV
Np (atom 36 and its equivalents): n₀ = 3.5516, χ₀ = -0.1323 eV⁻¹, χ = -0.0917 eV⁻¹, U = 3.345 eV

Our DFT code, linear response in r²SCAN+U, polymorph F2, in the lowest state of the search below, with U in = Np 3.15 eV, cell repeated 1×1×1
Crystal: 37 atoms, lattice volume = 573.166 Å³
Np (atom 32 and its equivalents): n₀ = 3.4967, χ₀ = -0.1318 eV⁻¹, χ = -0.0927 eV⁻¹, U = 3.201 eV
Np (atom 33 and its equivalents): n₀ = 3.4851, χ₀ = -0.1302 eV⁻¹, χ = -0.0920 eV⁻¹, U = 3.191 eV
Np (atom 34 and its equivalents): n₀ = 3.4946, χ₀ = -0.1303 eV⁻¹, χ = -0.0922 eV⁻¹, U = 3.166 eV
Np (atom 35 and its equivalents): n₀ = 3.5479, χ₀ = -0.1391 eV⁻¹, χ = -0.0956 eV⁻¹, U = 3.275 eV
Np (atom 36 and its equivalents): n₀ = 3.5842, χ₀ = -0.1432 eV⁻¹, χ = -0.0962 eV⁻¹, U = 3.411 eV

U by element, polymorph F2. The U used comes from the state before the last search, as the mean over that element's sites, and the last column is how far it moves when recalculated in that search's lowest state
element  U used (eV)  from             change (eV)
Np       3.15         linear response  0.1

Occupation-matrix control in r²SCAN+U, polymorph F2, Np with 3 electrons: 63 of 63 starts converged, and the lowest 63 end within 1 meV an ion of each other
above lowest (eV an ion)  gap (eV)  moments (μB)
0.0000                    2.58      Np |m| 2.50 to 2.61

The routes to the ground state at that U, polymorph F2. Each is named for its start, which the run is free to leave. The fillings tried have the nominal charge's count of electrons, or one within an electron of it. Where none of them beat the state that the search began with, an element's lowest filling is that state's
route                          E (eV)         gap (eV)  moments (μB)
lowest of all                  -112783.84085  2.583     Np +2.55,+2.59,+2.61,+2.51,+2.50
each element's lowest filling  -112783.84085  2.583     Np +2.55,+2.59,+2.61,+2.51,+2.50
Our code's search              -112783.84085  2.584     Np +2.55,+2.59,+2.61,+2.51,+2.50
U-ramping                      not converged            none

The state that goes on, after relaxation of the cell and atoms in r²SCAN+U+D4, polymorph F2
state      atoms  volume (Å³ an atom)  space group  E (eV)         gap (eV)  moments (μB)
filling 1  37     15.848               P1           -112786.28285  2.505     Np +2.54,+2.60,+2.62,+2.52,+2.51

The primitive cell to which the supercells and wavevectors below refer, and its spins, polymorph F2
a =   0.4761  -8.1311  -0.4292  (Å; length 8.156)
b =  -8.3739   0.1587   0.0630  (Å; length 8.376)
c =   1.1106   0.1047  -8.6232  (Å; length 8.695)
element  fractional position   moment (μB)
Np       0.0909 0.7275 0.9603  +2.54
Np       0.7210 0.0926 0.0481  +2.60
Np       0.2307 0.2181 0.9336  +2.62
Np       0.9590 0.1719 0.4944  +2.52
Np       0.9961 0.6307 0.4525  +2.51



Heisenberg fit, E = −Σ J s·s′ over pairs of unit spins within 7.0 Å, polymorph F2: 32 orders, rms energy 0.953 meV, rms miss of an order that is left out 0.953 meV
pair   distance (Å)  pairs a cell  J (meV)         error (meV)
Np–Np  3.90–3.90     1             not determined
Np–Np  4.21–4.31     2             not determined
Np–Np  4.37–4.46     4             not determined
Np–Np  4.47–4.53     4             not determined
Np–Np  5.21–5.31     2             not determined
Np–Np  5.65–5.71     3             not determined
Np–Np  5.80–5.81     2             not determined
Np–Np  6.03–6.04     2             not determined
Np–Np  6.18–6.25     3             not determined
Np–Np  6.45–6.45     1             not determined
Np–Np  6.91–7.00     2             not determined

Our DFT code, HSE06, polymorph F2, the lowest order, run in supercell 100/010/001
Crystal: 37 atoms, lattice volume = 586.374 Å³
Magnetization: 9.0000 μB (168.0000 up, 159.0000 down)
Absolute magnetization: 15.4679 μB (∫|ρ↑−ρ↓|, with the PAW one-centre terms)
E sigma→0 (E₀):  -112668.379024 eV

Our DFT code, HSE06, polymorph F2, a rival (ududu in 100/010/001), run in supercell 100/010/001
Crystal: 37 atoms, lattice volume = 586.374 Å³
Magnetization: 3.0000 μB (165.0000 up, 162.0000 down)
Absolute magnetization: 15.4701 μB (∫|ρ↑−ρ↓|, with the PAW one-centre terms)
E sigma→0 (E₀):  -112668.378641 eV

That rival above the lowest order, polymorph F2. It is the closest among the orders that fit one supercell with the lowest, kept their moments before the hybrid and differ from it in the fitted pairs' alignments. The hybrid's difference is rounded to a hundredth of a meV
functional  meV a primitive cell
r²SCAN+U    0.234
HSE06       0.380

No Monte Carlo for polymorph F2, as the fit doesn't determine the couplings: it misses an order that is left out by over two fifths of the rms energy
range of the orders' energies, a spin, over k_B (K): 9.24

The lowest order after its own relaxation in r²SCAN+U+D4, polymorph F2
state         atoms  volume (Å³ an atom)  space group  E (eV)         gap (eV)  moments (μB)
lowest order  37     15.848               P1           -112786.28459  2.553     Np +2.54,+2.60,-2.62,+2.52,+2.51



Our DFT code, the run with spin–orbit coupling, polymorph F2. Fully relativistic potentials give this energy a zero of its own.
  R²SCAN+U gives a shell that isn't half full too little orbital moment, in an f shell by several times, so its orbital and total
  moments here are unreliable
Magnetization: |M| = 8.5982 μB,  M = (+8.5982, -0.0082, +0.0073) μB
E sigma→0 (E₀):  -112629.242638 eV
--- Hubbard shell moments (per corrected site; Tr N in electrons; μ in μ_B) ---
  shell 0 (Np): Tr N=3.4786  μ_S=(+2.8160, -0.0007, -0.0015)  μ_L=(-1.4440, -0.0166, +0.0012)  μ=(+1.3720, -0.0173, -0.0002)
  shell 1 (Np): Tr N=3.4612  μ_S=(+2.8151, -0.0053, +0.0026)  μ_L=(-1.5213, +0.0718, -0.0314)  μ=(+1.2939, +0.0665, -0.0288)
  shell 2 (Np): Tr N=3.4713  μ_S=(-2.8144, +0.0047, +0.0042)  μ_L=(+1.4150, -0.0706, -0.0619)  μ=(-1.3994, -0.0659, -0.0577)
  shell 3 (Np): Tr N=3.5211  μ_S=(+2.8180, -0.0048, +0.0057)  μ_L=(-1.3584, +0.0336, -0.0721)  μ=(+1.4596, +0.0288, -0.0663)
  shell 4 (Np): Tr N=3.5574  μ_S=(+2.8306, -0.0022, -0.0033)  μ_L=(-1.4140, +0.0215, +0.0527)  μ=(+1.4166, +0.0193, +0.0494)
